# Powder patterns and thermal motion: Ta5Sb4As5Se8N18, polymorph S2

DFT here is VASP in r²SCAN+rVV10.

The nominal charges in Ta5Sb4As5Se8N18 are Ta +5, Sb +5, As +5, Se -2 and N -3.

Conventional cell of polymorph S2 in DFT, without thermal expansion
| Space group | a (Å) | b | c | α (°) | β | γ |
| --- | --- | --- | --- | --- | --- | --- |
| P1 | 3.546 | 11.712 | 21.527 | 96.3 | 93.2 | 98.7 |

Its highest X-ray peaks from 2θ = 3.1° to 70°, simulated for a wavelength of 1.5406 Å and lines 0.12° wide, each given by the reflection that adds the most at its top, and how far the learned potential's own cell would shift that
| h k l | d (Å) | 2θ (°) | Peak's height (highest = 100) | Shift in 2θ (°) |
| --- | --- | --- | --- | --- |
| 0 0 1 | 21.339 | 4.14 | 100 | −0.04 |
| 0 0 2 | 10.669 | 8.28 | 9 | −0.09 |
| 0 0 3 | 7.113 | 12.43 | 3 | −0.13 |
| 0 3 −6 | 2.777 | 32.21 | 2 | 0.07 |
| 0 3 5 | 2.696 | 33.21 | 2 | −0.23 |
| −2 1 1 | 1.772 | 51.52 | 2 | 0.16 |

Limits and warnings
Texture, absorption, anomalous scattering and diffuse scattering are left out.
No thermal factors or expansion could be calculated for S2, since too many of its interpolated phonons in the learned potential are imaginary.
